# HSE06 under pressure for S12: CaTi2V4O15

Its self-consistent runs, the preliminary ones and those for corrections included. Energies and band edges depend on the cutoff and k-points, and different programs and functionals share no zero. A gap that is reported also takes in k-points off these meshes
| Program | Functional | Cutoff (eV) | Cell | Å³/atom | k-points | Energy (eV) | Band edges on its mesh (eV) | Pressure (GPa) | Largest force (eV/Å) |
| --- | --- | --- | --- | --- | --- | --- | --- | --- | --- |
| Our DFT code | r2scan+rvv10 | 500 | Ca1Ti2V4O15 | 14.187 | 40 | −27041.13095 | 3.4628 6.3432 | 0.065 | 0.0011 |
| Our DFT code | r2scan+rvv10 | 500 | Ca1Ti2V4O15 | 14.330 | 40 | −27041.11575 | 3.3696 6.2373 | −0.779 | 0.0013 |
| Our DFT code | r2scan+rvv10 | 500 | Ca1Ti2V4O15 | 14.330 | 40 | −27041.12573 | 3.3606 6.2414 | −0.339 | 0.0009 |
| Our DFT code | r2scan+rvv10 | 500 | Ca1Ti2V4O15 | 14.330 | 40 | −27041.12101 | 3.3587 6.2267 | −0.524 | 0.0006 |
| Our DFT code | r2scan+rvv10 | 500 | Ca1Ti2V4O15 | 14.187 | 40 | −27041.12628 | 3.4703 6.3497 | −0.115 | 0.0005 |
| Our DFT code | r2scan+rvv10 | 500 | Ca1Ti2V4O15 | 13.907 | 40 | −27041.11117 | 3.6754 6.5644 | 1.006 | 0.0018 |
| Our DFT code | r2scan+rvv10 | 500 | Ca1Ti2V4O15 | 14.474 | 40 | −27041.11530 | 3.2567 6.1286 | −0.816 | 0.0007 |
| Our DFT code | hse06 | 500 | Ca1Ti2V4O15 | 14.187 | 13 | −26989.46591 | 2.8185 6.8077 |  |  |
| Our DFT code | r2scan+rvv10 | 500 | Ca1Ti2V4O15 | 13.907 | 13 | −27041.11123 | 3.6693 6.5750 |  |  |
| Our DFT code | r2scan+rvv10 | 500 | Ca1Ti2V4O15 | 14.187 | 13 | −27041.13103 | 3.4557 6.3382 |  |  |
| Our DFT code | r2scan+rvv10 | 500 | Ca1Ti2V4O15 | 14.474 | 13 | −27041.11529 | 3.2504 6.1222 |  |  |
| Our DFT code | hse06 | 500 | Ca1Ti2V4O15 | 13.907 | 13 | −26989.38180 | 3.0318 7.0282 |  |  |
| Our DFT code | hse06 | 500 | Ca1Ti2V4O15 | 14.187 | 13 | −26989.46337 | 2.8196 6.8041 |  |  |
| Our DFT code | hse06 | 500 | Ca1Ti2V4O15 | 14.474 | 13 | −26989.50542 | 2.6138 6.5866 |  |  |
